# Phonons of VN in DFT: VXe2Se3N

Calculated with VASP (r²SCAN+rVV10) and phonopy.

## The displacements

| Run | Atom | Displacement (Å) | Energy above the undisplaced cell (meV) | Restoring force over displacement (eV/Å²) | Electronic steps |
| --- | --- | --- | --- | --- | --- |
| 1 | N 1 | 0.0089 0.0051 0.0172 | 3.67 | 18.373 | 18 |
| 2 | V 28 | 0.0089 0.0051 0.0172 | 6.10 | 30.434 | 18 |
| 3 | N 1 | −0.0089 −0.0051 −0.0172 | 3.65 | 18.395 | 22 |
| 4 | V 28 | −0.0089 −0.0051 −0.0172 | 6.06 | 30.322 | 17 |

## The run that the report quotes

```
DAV:  12    -0.747075057285E+03   -0.22925E-03   -0.23710E-03 25896   0.356E-01    0.139E-01
DAV:  13    -0.747074850714E+03    0.20657E-03   -0.96268E-04 25544   0.253E-01    0.825E-02
DAV:  14    -0.747074815621E+03    0.35092E-04   -0.65061E-04 25464   0.141E-01    0.387E-02
DAV:  15    -0.747074822369E+03   -0.67479E-05   -0.18330E-04 23864   0.695E-02    0.252E-02
DAV:  16    -0.747074825606E+03   -0.32369E-05   -0.14202E-04 23840   0.605E-02    0.100E-02
DAV:  17    -0.747074831265E+03   -0.56589E-05   -0.57298E-05 19688   0.410E-02    0.119E-02
DAV:  18    -0.747074829854E+03    0.14106E-05   -0.15019E-05 13304   0.293E-02
   1 F= -.74707483E+03 E0= -.74706140E+03  d E =-.268548E-01
```

```
  FREE ENERGIE OF THE ION-ELECTRON SYSTEM (eV)
  ---------------------------------------------------
  free  energy   TOTEN  =      -747.07482985 eV

  energy  without entropy=     -747.04797501  energy(sigma->0) =     -747.06140243
 POSITION                                       TOTAL-FORCE (eV/Angst)
 -----------------------------------------------------------------------------------
      0.00000      0.00000      0.00000         0.015324      0.040936      0.042122
      8.16847     -0.00000      2.63054         0.014754     -0.013378      0.034446
      8.16847      0.00000      5.26108         0.001256     -0.001942     -0.002985
      2.72282      0.00000      0.00000        -0.000054     -0.003501     -0.002454
      2.72282     -0.00000      2.63054        -0.000603     -0.003083      0.002233
      2.72282      0.00000      5.26108         0.001343      0.001070     -0.003229
      5.44565      0.00000      0.00000         0.002009      0.001160      0.003983
      5.44565     -0.00000      2.63054         0.003023      0.001745     -0.003550
      5.44565      0.00000      5.26108         0.000469      0.000271     -0.003740
      2.72282     -4.71607      0.00000         0.043114     -0.007197      0.042122
      2.72282     -4.71607      2.63054        -0.004209      0.019466      0.034446
      2.72282     -4.71607      5.26108        -0.001054      0.002059     -0.002985
     -2.72282     -4.71607      0.00000         0.002894      0.001671      0.026404
      5.44565     -4.71607      2.63054         0.055592      0.032096      0.055745
      5.44565     -4.71607      5.26108         0.002485      0.001435     -0.002669
      0.00000     -4.71607      0.00000        -0.000156      0.000209      0.000342
      0.00000     -4.71607      2.63054         0.000028      0.000161      0.000747
      0.00000     -4.71607      5.26108         0.000932      0.002338     -0.001061
      1.36141     -2.35803      0.00000         0.000187      0.000108     -0.000240
      1.36141     -2.35803      2.63054         0.000182      0.000105      0.000772
      1.36141     -2.35803      5.26108        -0.001029     -0.000594     -0.000576
      4.08423     -2.35803      0.00000        -0.003059      0.001704     -0.002454
      4.08424     -2.35803      2.63054        -0.002971      0.001019      0.002233
      4.08423     -2.35803      5.26108         0.001598      0.000628     -0.003229
     -1.36141     -2.35803      0.00000         0.000103     -0.000240      0.000342
      6.80706     -2.35803      2.63054         0.000153     -0.000056      0.000747
      6.80706     -2.35803      5.26108         0.002491     -0.000362     -0.001061
      4.09312     -5.49695      1.33244        -0.238478     -0.137686     -0.544366
      4.08423     -5.50208      3.94581        -0.002121     -0.001225      0.093657
      8.16847      1.57202      6.57635         0.000759      0.000438      0.004323
     -1.36141     -5.50208      1.31527         0.029162     -0.003847     -0.002789
     -1.36141     -5.50208      3.94581         0.012360     -0.005293      0.017220
     10.89129      1.57202      6.57635         0.007723      0.007720      0.014832
      1.36141     -5.50208      1.31527         0.026163      0.000780     -0.002484
      1.36141     -5.50208      3.94581        -0.000856     -0.002790      0.010938
      5.44564      1.57202      6.57635        -0.007765      0.003905      0.013314
      2.72282     -3.14405      1.31527        -0.000347     -0.003699     -0.002036
      2.72282     -3.14404      3.94581        -0.002273      0.003252      0.011252
      2.72282     -3.14404      6.57635         0.000999     -0.000069      0.008783
      5.44565     -3.14405      1.31527         0.011249      0.027178     -0.002789
      5.44565     -3.14404      3.94581         0.001596      0.013350      0.017220
      5.44565     -3.14404      6.57635         0.010547      0.002828      0.014832
      0.00000     -3.14405      1.31527         0.004013      0.002317     -0.004889
     -0.00000     -3.14404      3.94581        -0.000089     -0.000052      0.006061
      8.16847     -3.14404      6.57635        -0.001464     -0.000845      0.089083
      1.36141     -0.78601      1.31527        -0.003377      0.001549     -0.002036
      1.36141     -0.78601      3.94581         0.001679     -0.003595      0.011252
      9.52988     -0.78601      6.57635         0.000440      0.000899      0.008783
      4.08423     -0.78601      1.31527         0.003946      0.002278     -0.005137
      4.08423     -0.78601      3.94581         0.000657      0.000379      0.003904
      4.08423     -0.78601      6.57635         0.000263      0.000152      0.002854
      6.80706     -0.78601      1.31527         0.013757      0.022268     -0.002484
      6.80706     -0.78601      3.94581        -0.002845      0.000654      0.010938
      6.80706     -0.78601      6.57635        -0.000501     -0.008677      0.013314
 -----------------------------------------------------------------------------------
    total drift:                                0.039463     -0.064635      0.002110
```

## Frequencies at the wave vectors that the supercell holds, in THz

(−0.333, 0.000, 0.000): 7.71 7.71 13.34 15.92 15.92 20.59

(−0.111, −0.333, 0.000): 8.02 9.04 12.38 17.21 17.60 19.67

(−0.222, 0.333, 0.000): 8.95 10.35 12.62 17.35 18.11 19.49

(0.444, 0.333, 0.000): 10.72 11.53 13.55 16.63 19.04 19.93

(0.000, 0.333, 0.333): 10.89 11.20 12.89 16.29 18.86 18.93

(−0.333, −0.333, −0.333): 11.62 11.87 12.33 18.27 19.01 19.41
